# A shear to the peak of the stress for F1-1: Lu9Nb2Tl

Its self-consistent runs, the preliminary ones and those for corrections included. Energies and band edges depend on the program, functional, cutoff and k-points
| Program | Functional | Cutoff (eV) | Cell | Å³/atom | k-points | Energy (eV) | Pressure (GPa) | Largest force (eV/Å) |
| --- | --- | --- | --- | --- | --- | --- | --- | --- |
| Our DFT code | r2scan+rvv10 | 500 | Lu36Nb8Tl4 | 26.026 | 21 | −612991.69340 | −0.004 | 0.0014 |
| Our DFT code | r2scan+rvv10 | 500 | Lu36Nb8Tl4 | 26.026 | 36 | −612991.70795 | −0.013 | 0.0358 |
| Our DFT code | r2scan+rvv10 | 500 | Lu36Nb8Tl4 | 26.026 | 78 | −612991.67471 | −0.007 | 0.0010 |
| Our DFT code | r2scan+rvv10 | 500 | Lu36Nb8Tl4 | 26.286 | 78 | −612991.63601 | −0.541 | 0.0004 |
| Our DFT code | r2scan+rvv10 | 500 | Lu36Nb8Tl4 | 26.286 | 78 | −612991.64838 | −0.511 | 0.0001 |
| Our DFT code | r2scan+rvv10 | 500 | Lu36Nb8Tl4 | 26.286 | 78 | −612991.63615 | −0.541 | 0.0004 |
| Our DFT code | r2scan+rvv10 | 500 | Lu36Nb8Tl4 | 26.024 | 78 | −612991.67538 | 0.001 | 0.0005 |
| Our DFT code | r2scan+rvv10 | 500 | Lu36Nb8Tl4 | 26.020 | 78 | −612991.33120 | 0.122 | 0.0005 |
| Our DFT code | r2scan+rvv10 | 500 | Lu36Nb8Tl4 | 26.068 | 78 | −612991.34931 | −0.010 | 0.0005 |
| Our DFT code | r2scan+rvv10 | 500 | Lu36Nb8Tl4 | 26.063 | 78 | −612991.34927 | 0.001 | 0.0012 |
| Our DFT code | r2scan+rvv10 | 500 | Lu36Nb8Tl4 | 26.115 | 78 | −612990.28006 | 0.052 | 0.0002 |
| Our DFT code | r2scan+rvv10 | 500 | Lu36Nb8Tl4 | 26.126 | 78 | −612990.28397 | 0.018 | 0.0014 |
| Our DFT code | r2scan+rvv10 | 500 | Lu36Nb8Tl4 | 26.185 | 78 | −612988.51098 | 0.047 | 0.0069 |
| Our DFT code | r2scan+rvv10 | 500 | Lu36Nb8Tl4 | 26.201 | 78 | −612988.50628 | 0.007 | 0.0014 |
| Our DFT code | r2scan+rvv10 | 500 | Lu36Nb8Tl4 | 26.269 | 78 | −612986.16132 | 0.023 | 0.0022 |
| Our DFT code | r2scan+rvv10 | 500 | Lu36Nb8Tl4 | 26.272 | 78 | −612986.15345 | 0.029 | 0.0061 |
| Our DFT code | r2scan+rvv10 | 500 | Lu36Nb8Tl4 | 26.330 | 78 | −612983.48956 | 0.090 | 0.0027 |
| Our DFT code | r2scan+rvv10 | 500 | Lu36Nb8Tl4 | 26.361 | 78 | −612983.55452 | 0.060 | 0.0016 |
| Our DFT code | r2scan+rvv10 | 500 | Lu36Nb8Tl4 | 26.442 | 78 | −612983.93400 | 0.045 | 0.0053 |
| Our DFT code | r2scan+rvv10 | 500 | Lu36Nb8Tl4 | 26.476 | 78 | −612984.39898 | −0.125 | 0.0033 |
| Our DFT code | r2scan+rvv10 | 500 | Lu36Nb8Tl4 | 26.462 | 78 | −612985.06932 | −0.183 | 0.0066 |
| Our DFT code | r2scan+rvv10 | 500 | Lu36Nb8Tl4 | 26.402 | 78 | −612986.06754 | −0.403 | 0.0021 |
| Our DFT code | r2scan+rvv10 | 500 | Lu36Nb8Tl4 | 26.293 | 78 | −612986.90212 | −0.576 | 0.0041 |
| Our DFT code | r2scan+rvv10 | 500 | Lu36Nb8Tl4 | 25.985 | 78 | −612987.51542 | −0.371 | 0.0024 |
| Our DFT code | r2scan+rvv10 | 500 | Lu36Nb8Tl4 | 25.704 | 78 | −612987.76467 | 0.014 | 0.0037 |
| Our DFT code | r2scan+rvv10 | 500 | Lu36Nb8Tl4 | 25.749 | 78 | −612987.81196 | −0.012 | 0.0023 |
| Our DFT code | r2scan+rvv10 | 500 | Lu36Nb8Tl4 | 25.749 | 78 | −612987.81281 | −0.002 | 0.0089 |
| Our DFT code | r2scan+rvv10 | 500 | Lu36Nb8Tl4 | 26.238 | 78 | −612987.38564 | 0.019 | 0.0041 |
| Our DFT code | r2scan+rvv10 | 500 | Lu36Nb8Tl4 | 26.303 | 78 | −612984.84758 | 0.048 | 0.0011 |
| Our DFT code | r2scan+rvv10 | 500 | Lu36Nb8Tl4 | 26.322 | 78 | −612984.86987 | 0.023 | 0.0042 |
| Our DFT code | r2scan+rvv10 | 500 | Lu36Nb8Tl4 | 26.370 | 78 | −612984.98468 | −0.029 | 0.0017 |
| Our DFT code | r2scan+rvv10 | 500 | Lu36Nb8Tl4 | 26.443 | 78 | −612985.30250 | −0.129 | 0.0034 |
| Our DFT code | r2scan+rvv10 | 500 | Lu36Nb8Tl4 | 26.468 | 78 | −612985.60302 | −0.264 | 0.0038 |
| Our DFT code | r2scan+rvv10 | 500 | Lu36Nb8Tl4 | 26.445 | 78 | −612986.09202 | −0.184 | 0.0018 |
| Our DFT code | r2scan+rvv10 | 500 | Lu36Nb8Tl4 | 26.374 | 78 | −612986.86523 | −0.407 | 0.0050 |
| Our DFT code | r2scan+rvv10 | 500 | Lu36Nb8Tl4 | 26.252 | 78 | −612987.45803 | −0.561 | 0.0039 |
| Our DFT code | r2scan+rvv10 | 500 | Lu36Nb8Tl4 | 25.871 | 78 | −612987.69004 | −0.167 | 0.0043 |
| Our DFT code | r2scan+rvv10 | 500 | Lu36Nb8Tl4 | 25.816 | 78 | −612987.69519 | −0.030 | 0.0067 |
| Our DFT code | r2scan+rvv10 | 500 | Lu36Nb8Tl4 | 25.795 | 78 | −612987.69517 | 0.006 | 0.0021 |
| Our DFT code | r2scan+rvv10 | 500 | Lu36Nb8Tl4 | 25.799 | 78 | −612987.69453 | −0.002 | 0.0046 |
| Our DFT code | r2scan+rvv10 | 500 | Lu36Nb8Tl4 | 25.801 | 78 | −612987.69464 | −0.006 | 0.0012 |
| Our DFT code | r2scan+rvv10 | 500 | Lu36Nb8Tl4 | 26.256 | 78 | −612986.78079 | 0.024 | 0.0029 |
| Our DFT code | r2scan+rvv10 | 500 | Lu36Nb8Tl4 | 26.288 | 78 | −612985.50818 | 0.038 | 0.0008 |
| Our DFT code | r2scan+rvv10 | 500 | Lu36Nb8Tl4 | 26.304 | 78 | −612985.52155 | 0.011 | 0.0070 |
| Our DFT code | r2scan+rvv10 | 500 | Lu36Nb8Tl4 | 26.326 | 78 | −612985.56605 | −0.017 | 0.0068 |
| Our DFT code | r2scan+rvv10 | 500 | Lu36Nb8Tl4 | 26.336 | 78 | −612985.62093 | −0.019 | 0.0018 |
